# More states and competing phases in DFT: CsRbAgBrF2

DFT here is VASP in r²SCAN+rVV10.

S162, as DFT relaxed it:
P4mm; a 3.877, b 3.877, c 9.997, α 90.0, β 90.0, γ 90.0
Cs 1b 0.500 0.500 0.553
Rb 1a 0.000 0.000 0.908
Ag 1b 0.500 0.500 0.180
Br 1a 0.000 0.000 0.262
F 1b 0.500 0.500 0.953
F 1a 0.000 0.000 0.644
Cs has 8 Br/F at 2.89–4.00 Å; Rb has 6 Br/F at 2.64–3.53 Å; Ag has 5 Br/F at 2.27–2.86 Å.

The relaxation of S162 on the coarser k-mesh, printed by the script:
step  energy/eV  volume/Å³  force/(eV/Å)  pressure/GPa  cycles
   1  -91.91699    149.809        0.0534         0.187      14
   2  -91.91356    152.823        0.0557        -0.354      11
   3  -91.91836    150.281        0.0083        -0.013      15

VASP's OSZICAR for S162, on the final 6×6×3 k-mesh:
       N       E                     dE             d eps       ncg     rms          rms(c)
DAV:   1    -0.920472286364E+02   -0.92047E+02   -0.19235E+00  2552   0.183E+01    0.422E+00
DAV:   2    -0.919885926996E+02    0.58636E-01   -0.32707E-01  2416   0.549E+00    0.336E+00
DAV:   3    -0.919284185961E+02    0.60174E-01   -0.21509E-01  2872   0.756E+00    0.522E+00
DAV:   4    -0.919336359555E+02   -0.52174E-02   -0.55360E-02  2504   0.361E+00    0.184E+00
DAV:   5    -0.919314909334E+02    0.21450E-02   -0.10299E-02  3048   0.627E-01    0.101E+00
DAV:   6    -0.919255964318E+02    0.58945E-02   -0.31901E-03  3032   0.106E+00    0.562E-01
DAV:   7    -0.919207947040E+02    0.48017E-02   -0.58714E-03  2872   0.108E+00    0.203E+00
DAV:   8    -0.919202080814E+02    0.58662E-03   -0.21848E-03  2832   0.353E-01    0.188E+00
DAV:   9    -0.919199383656E+02    0.26972E-03   -0.13095E-03  3232   0.526E-01    0.256E-01
DAV:  10    -0.919199952835E+02   -0.56918E-04   -0.46680E-04  3248   0.177E-01    0.693E-01
DAV:  11    -0.919200126782E+02   -0.17395E-04   -0.25084E-05  3040   0.430E-02    0.895E-01
DAV:  12    -0.919199641301E+02    0.48548E-04   -0.97201E-05  2752   0.235E-01    0.972E-01
DAV:  13    -0.919199469265E+02    0.17204E-04   -0.11472E-04  3192   0.940E-02    0.352E-01
DAV:  14    -0.919199475569E+02   -0.63043E-06   -0.20856E-05  3176   0.442E-02    0.465E-02
DAV:  15    -0.919199473053E+02    0.25160E-06   -0.18100E-06  1464   0.104E-02
   1 F= -.91919947E+02 E0= -.91919947E+02  d E =-.181678E-37

CsAgBrF, as DFT relaxed it:
Pbcm; a 7.315, b 7.967, c 7.011, α 90.0, β 90.0, γ 90.0
Cs 4d 0.886 0.050 0.750
Ag 4c 0.583 0.750 0.500
Br 4d 0.385 0.936 0.750
F 4c 0.887 0.750 0.500
Cs has 9 Br/F at 2.89–4.03 Å; Ag has 5 Br/F at 2.23–3.07 Å.

The relaxation of CsAgBrF on the coarser k-mesh, printed by the script:
step   energy/eV  volume/Å³  force/(eV/Å)  pressure/GPa  cycles
   1  -270.46626    413.328        0.1269         0.271      10
   2  -270.47058     405.09        0.1232          0.71      13
   3  -270.50143    406.327        0.0283         0.247      12
   4  -270.50416    408.576        0.0051             0      12

VASP's OSZICAR for CsAgBrF, on the final 3×4×3 k-mesh:
       N       E                     dE             d eps       ncg     rms          rms(c)
DAV:   1    -0.270548807929E+03   -0.27055E+03   -0.40353E+00  3790   0.114E+01    0.301E+00
DAV:   2    -0.270513679605E+03    0.35128E-01   -0.39619E-01  4656   0.681E+00    0.201E+00
DAV:   3    -0.270506088443E+03    0.75912E-02   -0.63079E-02  4710   0.129E+00    0.971E-01
DAV:   4    -0.270505650893E+03    0.43755E-03   -0.12661E-02  4592   0.102E+00    0.568E-01
DAV:   5    -0.270505482033E+03    0.16886E-03   -0.47553E-03  4744   0.510E-01    0.145E-01
DAV:   6    -0.270505441490E+03    0.40543E-04   -0.73752E-04  4336   0.253E-01    0.105E-01
DAV:   7    -0.270505464923E+03   -0.23433E-04   -0.78597E-05  4288   0.415E-02    0.109E-02
DAV:   8    -0.270505455699E+03    0.92246E-05   -0.49468E-06  2312   0.311E-02    0.772E-03
DAV:   9    -0.270505455636E+03    0.62548E-07   -0.45695E-06  2096   0.173E-02
   1 F= -.27050546E+03 E0= -.27050546E+03  d E =-.943318E-30

Cs2AgBrF2, as DFT relaxed it:
Pmmn (origin choice 1); a 4.417, b 6.698, c 10.715, α 90.0, β 90.0, γ 90.0
Cs 2b 0.000 0.500 0.058
Cs 2a 0.500 0.500 0.714
Ag 2a 0.500 0.500 0.317
Br 2b 0.000 0.500 0.446
F 4e 0.000 0.248 0.838
Cs has 7 or 8 Br/F at 2.90–4.15 Å; Ag has 4 Br/F at 2.35–2.60 Å.

The relaxation of Cs2AgBrF2 on the coarser k-mesh, printed by the script:
step   energy/eV  volume/Å³  force/(eV/Å)  pressure/GPa  cycles
   1   -204.8904    316.227        0.0467         0.199      10
   2   -204.8841     322.59        0.0446        -0.276      17
   3  -204.89347    317.025        0.0074         0.027      13

VASP's OSZICAR for Cs2AgBrF2, on the final 5×4×2 k-mesh:
       N       E                     dE             d eps       ncg     rms          rms(c)
DAV:   1    -0.204942805028E+03   -0.20494E+03   -0.29578E+00  3632   0.127E+01    0.276E+00
DAV:   2    -0.204918415863E+03    0.24389E-01   -0.34175E-01  4360   0.603E+00    0.195E+00
DAV:   3    -0.204899858034E+03    0.18558E-01   -0.54518E-02  4464   0.169E+00    0.782E-01
DAV:   4    -0.204898310628E+03    0.15474E-02   -0.15973E-02  4304   0.954E-01    0.631E-01
DAV:   5    -0.204896607121E+03    0.17035E-02   -0.54092E-03  4304   0.549E-01    0.162E-01
DAV:   6    -0.204896482167E+03    0.12495E-03   -0.21178E-03  4424   0.298E-01    0.635E-02
DAV:   7    -0.204896428887E+03    0.53279E-04   -0.20248E-04  4416   0.103E-01    0.451E-02
DAV:   8    -0.204896385689E+03    0.43199E-04   -0.68647E-05  4056   0.646E-02    0.125E-02
DAV:   9    -0.204896376815E+03    0.88733E-05   -0.39203E-05  3800   0.483E-02    0.640E-03
DAV:  10    -0.204896379756E+03   -0.29406E-05   -0.21380E-05  3056   0.248E-02
   1 F= -.20489638E+03 E0= -.20489638E+03  d E =-.922718E-51

Rb2AgBrF2, as DFT relaxed it:
P-1; a 3.966, b 7.793, c 18.337, α 78.5, β 90.0, γ 90.0
Rb 2i 0.750 0.218 0.766
Rb 2i 0.250 0.416 0.918
Rb 2i 0.750 0.094 0.072
Rb 2i 0.250 0.253 0.239
Ag 2i 0.751 0.762 0.516
Ag 2i 0.249 0.554 0.623
Br 2i 0.749 0.098 0.404
Br 2i 0.750 0.351 0.580
F 2i 0.250 0.487 0.752
F 2i 0.750 0.167 0.918
F 2i 0.250 0.343 0.078
F 2i 0.750 0.026 0.219
Rb has 6 or 7 Br/F at 2.65–3.62 Å; Ag has 4 or 6 Br/F at 2.33–3.19 Å.

The relaxation of Rb2AgBrF2 on the coarser k-mesh, printed by the script:
step   energy/eV  volume/Å³  force/(eV/Å)  pressure/GPa  cycles
   1  -326.04734    557.795        0.2038          0.27      17
   2  -326.05794    546.711        0.1872         0.779      21
   3  -326.08433     552.41        0.1396         0.192      24
   4   -326.0958    558.831        0.0417        -0.177      18
   5  -326.10021     555.33        0.0159         0.077      29

VASP's OSZICAR for Rb2AgBrF2, on the final 6×3×2 k-mesh:
       N       E                     dE             d eps       ncg     rms          rms(c)
DAV:   1    -0.328241905533E+03   -0.32824E+03   -0.25070E+01  9762   0.273E+01    0.440E+01
DAV:   2    -0.326931676496E+03    0.13102E+01   -0.78572E+00  9042   0.140E+01    0.171E+01
DAV:   3    -0.326511326250E+03    0.42035E+00   -0.20182E+00 10302   0.814E+00    0.234E+01
DAV:   4    -0.326539069842E+03   -0.27744E-01   -0.25033E-01  9141   0.357E+00    0.149E+01
DAV:   5    -0.326425412002E+03    0.11366E+00   -0.34152E-01  9375   0.300E+00    0.226E+01
DAV:   6    -0.326342840764E+03    0.82571E-01   -0.15579E-01  9537   0.320E+00    0.225E+00
DAV:   7    -0.326297274522E+03    0.45566E-01   -0.93448E-02 10248   0.222E+00    0.741E+00
DAV:   8    -0.326240931691E+03    0.56343E-01   -0.26169E-02 10185   0.166E+00    0.927E+00
DAV:   9    -0.326177850538E+03    0.63081E-01   -0.70863E-02  9303   0.259E+00    0.111E+00
DAV:  10    -0.326181367761E+03   -0.35172E-02   -0.58971E-02  9645   0.105E+00    0.979E+00
DAV:  11    -0.326178327591E+03    0.30402E-02   -0.10064E-02  9618   0.532E-01    0.344E+00
DAV:  12    -0.326176754554E+03    0.15730E-02   -0.20615E-03 10068   0.384E-01    0.366E+00
DAV:  13    -0.326175334211E+03    0.14203E-02   -0.36622E-03  9681   0.559E-01    0.114E+00
DAV:  14    -0.326175102399E+03    0.23181E-03   -0.25222E-03  9870   0.330E-01    0.108E+00
DAV:  15    -0.326175165643E+03   -0.63245E-04   -0.93863E-04  9222   0.119E-01    0.843E-01
DAV:  16    -0.326175162740E+03    0.29039E-05   -0.11545E-04  7800   0.458E-02    0.567E-01
DAV:  17    -0.326175167532E+03   -0.47922E-05   -0.22866E-05  5613   0.249E-02
   1 F= -.32617517E+03 E0= -.32617517E+03  d E =-.145953E-19

RbAgBrF, as DFT relaxed it:
C2/m; a 16.813, b 5.605, c 24.473, α 90.0, β 103.2, γ 90.0
Rb 4i 0.356 0.000 0.826
Rb 4i 0.062 0.500 0.938
Rb 4i 0.026 0.000 0.825
Rb 4i 0.232 0.000 0.943
Rb 4i 0.603 0.500 0.057
Rb 4i 0.805 0.500 0.177
Ag 4i 0.013 0.500 0.287
Ag 4i 0.728 0.000 0.437
Ag 4i 0.691 0.500 0.319
Ag 4i 0.902 0.500 0.446
Ag 4i 0.937 0.000 0.566
Ag 4i 0.142 0.000 0.678
Br 4i 0.688 0.000 0.313
Br 4i 0.062 0.500 0.432
Br 4i 0.858 0.500 0.317
Br 4i 0.732 0.500 0.439
Br 4i 0.103 0.000 0.558
Br 4i 0.978 0.000 0.687
F 4i 0.021 0.500 0.812
F 4i 0.399 0.000 0.944
F 4i 0.192 0.000 0.828
F 4i 0.064 0.000 0.940
F 4i 0.772 0.500 0.060
F 4i 0.638 0.500 0.172
Rb has 6 Br/F at 2.73–3.35 Å; Ag has 5 or 6 Br/F at 2.37–3.08 Å (and the next at 3.45).

The relaxation of RbAgBrF on the coarser k-mesh, printed by the script:
step   energy/eV  volume/Å³  force/(eV/Å)  pressure/GPa  cycles
   1  -684.92015     1119.3        0.0621         0.355      19
   2  -684.90655   1137.175        0.0602        -0.116      20
   3  -684.94018   1122.827        0.0163         0.025      19

VASP's OSZICAR for RbAgBrF, on the final 5×3×1 k-mesh:
       N       E                     dE             d eps       ncg     rms          rms(c)
DAV:   1    -0.684936458384E+03   -0.68494E+03   -0.44870E-04  7620   0.571E-02    0.164E-01
DAV:   2    -0.684936458690E+03   -0.30530E-06   -0.23384E-05  4190   0.259E-02    0.149E-01
DAV:   3    -0.684936468491E+03   -0.98015E-05   -0.72986E-05  4500   0.702E-02    0.807E-02
DAV:   4    -0.684936483674E+03   -0.15183E-04   -0.71007E-05  5560   0.257E-02    0.549E-02
DAV:   5    -0.684936464086E+03    0.19589E-04   -0.16997E-05  4070   0.626E-02    0.378E-02
DAV:   6    -0.684936469539E+03   -0.54532E-05   -0.12538E-04  5260   0.743E-02
   1 F= -.68493647E+03 E0= -.68493647E+03  d E =-.658481E-38

CsAgF2, as DFT relaxed it:
Pnma; a 6.370, b 4.103, c 12.216, α 90.0, β 90.0, γ 90.0
Cs 4c 0.109 0.250 0.137
Ag 4c 0.583 0.750 0.108
F 4c 0.195 0.250 0.482
F 4c 0.159 0.250 0.761
Cs has 7 F at 2.94–3.06 Å; Ag has 5 F at 2.29–2.43 Å.

The relaxation of CsAgF2 on the coarser k-mesh, printed by the script:
step   energy/eV  volume/Å³  force/(eV/Å)  pressure/GPa  cycles
   1  -235.19031    319.249        0.0406        -0.131      10
   2  -235.17373    312.907        0.0414         0.791      12
   3  -235.20243    319.063        0.0237         0.106      13
   4  -235.20339    319.625        0.0163         0.136      22
   5  -235.20106    321.314        0.0233        -0.204      19
   6  -235.20246    320.649          0.01        -0.181      16
   7  -235.20287    320.099        0.0066        -0.105      17
   8  -235.20328    319.599        0.0019        -0.084      14
   9  -235.20254    317.906        0.0063         0.171      13
  10  -235.20353    319.191        0.0325         0.028      14
  11  -235.20288    318.276        0.0047         0.163      15
  12   -235.2036    319.283        0.1334        -0.303      18
  13  -235.20282    318.359        0.0053          0.14      15
  14  -235.20349    319.269        0.0094        -0.037      24

VASP's OSZICAR for CsAgF2, on the final 6×4×2 k-mesh:
       N       E                     dE             d eps       ncg     rms          rms(c)
DAV:   1    -0.235271738788E+03   -0.23527E+03   -0.38051E+00  6466   0.116E+01    0.327E+00
DAV:   2    -0.235208689955E+03    0.63049E-01   -0.38214E-01  7744   0.617E+00    0.200E+00
DAV:   3    -0.235203866878E+03    0.48231E-02   -0.62480E-02  8100   0.141E+00    0.126E+00
DAV:   4    -0.235204656903E+03   -0.79003E-03   -0.26332E-02  7976   0.147E+00    0.497E-01
DAV:   5    -0.235202535344E+03    0.21216E-02   -0.17148E-02  8216   0.107E+00    0.161E-01
DAV:   6    -0.235202343023E+03    0.19232E-03   -0.15632E-03  8064   0.297E-01    0.911E-02
DAV:   7    -0.235202350199E+03   -0.71764E-05   -0.12524E-04  7272   0.830E-02    0.378E-02
DAV:   8    -0.235202359790E+03   -0.95914E-05   -0.18645E-05  5432   0.338E-02    0.548E-03
DAV:   9    -0.235202360614E+03   -0.82326E-06   -0.63674E-06  3600   0.199E-02
   1 F= -.23520236E+03 E0= -.23520236E+03  d E =-.114570E-19

RbAgF2, as DFT relaxed it:
Pnma; a 6.335, b 3.690, c 12.338, α 90.0, β 90.0, γ 90.0
Rb 4c 0.918 0.250 0.360
Ag 4c 0.431 0.750 0.393
F 4c 0.772 0.250 0.003
F 4c 0.819 0.250 0.741
Rb has 7 F at 2.78–2.83 Å; Ag has 5 F at 2.28–2.46 Å.

The relaxation of RbAgF2 on the coarser k-mesh, printed by the script:
step   energy/eV  volume/Å³  force/(eV/Å)  pressure/GPa  cycles
   1  -193.52316    289.282        0.0479        -0.243      10
   2  -193.51914    283.527        0.0444         0.643      15
   3  -193.54128    287.407        0.0231         0.059      17
   4  -193.54308     287.61        0.0096         0.073      19
   5  -193.54329    288.261        0.0244             0      15
   6  -193.54311    288.407        0.0094        -0.089      19

VASP's OSZICAR for RbAgF2, on the final 6×4×2 k-mesh:
       N       E                     dE             d eps       ncg     rms          rms(c)
DAV:   1    -0.193656667216E+03   -0.19366E+03   -0.47441E+00  6726   0.166E+01    0.234E+01
DAV:   2    -0.193550643182E+03    0.10602E+00   -0.85648E-01  9240   0.109E+01    0.179E+01
DAV:   3    -0.193558742572E+03   -0.80994E-02   -0.30756E-01  9056   0.439E+00    0.252E+01
DAV:   4    -0.193542205234E+03    0.16537E-01   -0.13921E-01  9544   0.282E+00    0.543E+00
DAV:   5    -0.193543251813E+03   -0.10466E-02   -0.19025E-02  8424   0.100E+00    0.205E+00
DAV:   6    -0.193543409909E+03   -0.15810E-03   -0.27693E-03  9768   0.412E-01    0.570E-01
DAV:   7    -0.193543486504E+03   -0.76594E-04   -0.52594E-04  9040   0.155E-01    0.245E-01
DAV:   8    -0.193543509995E+03   -0.23492E-04   -0.15246E-04  8792   0.129E-01    0.101E-01
DAV:   9    -0.193543511637E+03   -0.16423E-05   -0.17785E-05  5264   0.418E-02
   1 F= -.19354351E+03 E0= -.19354351E+03  d E =-.770193E-11

Cs2AgF3, as DFT relaxed it:
C2221; a 6.052, b 12.998, c 13.720, α 90.0, β 90.0, γ 90.0
Cs 8c 0.197 0.455 0.854
Cs 8c 0.686 0.351 0.076
Ag 8c 0.843 0.234 0.328
F 8c 0.185 0.070 0.133
F 8c 0.809 0.344 0.462
F 4b 0.000 0.371 0.250
F 4b 0.000 0.264 0.750
Cs has 7 F at 2.91–3.13 Å; Ag has 4 F at 2.21–2.34 Å.

The relaxation of Cs2AgF3 on the coarser k-mesh, printed by the script:
step   energy/eV  volume/Å³  force/(eV/Å)  pressure/GPa  cycles
   1  -374.73229    541.006        0.1531          0.03       9
   2  -374.72417    530.255        0.1483         0.685      12
   3  -374.73027    538.491        0.3084          0.02      12
   4  -374.76542    539.552        0.0861        -0.034      12
   5  -374.76836    538.995        0.0756        -0.042      12
   6   -374.7719    539.163        0.0292         0.113      13
   7  -374.77147    540.791        0.0468          0.13      13
   8   -374.6972    555.594        0.1882        -0.871      12
   9  -374.76822    542.813        0.0347        -0.242      13
  10  -374.77036    541.307        0.0242        -0.135      15
  11  -374.77123    540.907        0.0667         0.134      21
  12  -374.77065    540.808         0.023        -0.142      27
  13  -374.76393    535.048        0.0902         0.262      16
  14  -374.77122    539.659        0.0309        -0.013      11

VASP's OSZICAR for Cs2AgF3, on the final 4×4×2 k-mesh:
       N       E                     dE             d eps       ncg     rms          rms(c)
DAV:   1    -0.374862556053E+03   -0.37486E+03   -0.55827E+00  5235   0.118E+01    0.407E+00
DAV:   2    -0.374782256833E+03    0.80299E-01   -0.53116E-01  6345   0.541E+00    0.262E+00
DAV:   3    -0.374774931672E+03    0.73252E-02   -0.95971E-02  6840   0.132E+00    0.177E+00
DAV:   4    -0.374777370839E+03   -0.24392E-02   -0.41822E-02  6705   0.148E+00    0.920E-01
DAV:   5    -0.374773650533E+03    0.37203E-02   -0.22951E-02  6705   0.991E-01    0.153E-01
DAV:   6    -0.374773597284E+03    0.53249E-04   -0.23560E-03  6240   0.272E-01    0.767E-02
DAV:   7    -0.374773610172E+03   -0.12888E-04   -0.14491E-04  6120   0.829E-02    0.384E-02
DAV:   8    -0.374773626677E+03   -0.16505E-04   -0.11059E-05  3750   0.250E-02    0.727E-03
DAV:   9    -0.374773629433E+03   -0.27559E-05   -0.75047E-06  3060   0.143E-02
   1 F= -.37477363E+03 E0= -.37477363E+03  d E =-.171091E-19

CsAgBr2, as DFT relaxed it:
Cmcm; a 4.553, b 19.919, c 5.835, α 90.0, β 90.0, γ 90.0
Cs 4c 0.500 0.584 0.250
Ag 4c 0.000 0.700 0.750
Br 4c 0.500 0.932 0.250
Br 4c 0.500 0.776 0.750
Cs has 8 Br at 3.60–3.78 Å (and the next at 4.81); Ag has 5 Br at 2.64–2.96 Å.

The relaxation of CsAgBr2 on the coarser k-mesh, printed by the script:
step   energy/eV  volume/Å³  force/(eV/Å)  pressure/GPa  cycles
   1  -152.30375    274.503        0.0742        -0.783      11
   2  -152.32141    269.049        0.0752        -0.398      12
   3  -152.33382    264.568         0.008         0.044      13

VASP's OSZICAR for CsAgBr2, on the final 5×4×3 k-mesh:
       N       E                     dE             d eps       ncg     rms          rms(c)
DAV:   1    -0.152385767484E+03   -0.15239E+03   -0.26277E+00  3696   0.130E+01    0.246E+00
DAV:   2    -0.152337821515E+03    0.47946E-01   -0.24394E-01  4400   0.816E+00    0.154E+00
DAV:   3    -0.152336683198E+03    0.11383E-02   -0.90207E-02  4400   0.270E+00    0.615E-01
DAV:   4    -0.152335633782E+03    0.10494E-02   -0.27755E-02  4120   0.276E+00    0.346E-01
DAV:   5    -0.152334998719E+03    0.63506E-03   -0.41724E-03  4168   0.936E-01    0.105E-01
DAV:   6    -0.152334961450E+03    0.37269E-04   -0.10137E-03  4424   0.370E-01    0.714E-02
DAV:   7    -0.152334975226E+03   -0.13776E-04   -0.16599E-04  3880   0.705E-02    0.226E-02
DAV:   8    -0.152334965840E+03    0.93858E-05   -0.14932E-05  3896   0.261E-02    0.181E-02
DAV:   9    -0.152334967146E+03   -0.13060E-05   -0.18741E-05  3224   0.576E-02
   1 F= -.15233497E+03 E0= -.15233497E+03  d E =-.271587E-22

Cs2AgBr3, as DFT relaxed it:
Pnma; a 13.658, b 4.692, c 14.284, α 90.0, β 90.0, γ 90.0
Cs 4c 0.987 0.750 0.175
Cs 4c 0.176 0.250 0.482
Ag 4c 0.256 0.250 0.196
Br 4c 0.134 0.250 0.049
Br 4c 0.223 0.750 0.290
Br 4c 0.443 0.250 0.139
Cs has 7 Br at 3.58–3.67 Å (and the next at 4.61); Ag has 4 Br at 2.68–2.74 Å.

The relaxation of Cs2AgBr3 on the coarser k-mesh, printed by the script:
step   energy/eV  volume/Å³  force/(eV/Å)  pressure/GPa  cycles
   1  -478.24584    950.005          0.02        -0.517      10
   2  -478.29179    931.128        0.0208        -0.226      13
   3  -478.30514    915.377        0.0047         0.044      10

VASP's OSZICAR for Cs2AgBr3, on the final 5×2×2 k-mesh:
       N       E                     dE             d eps       ncg     rms          rms(c)
DAV:   1    -0.478435985050E+03   -0.47844E+03   -0.67016E+00  4350   0.109E+01    0.429E+00
DAV:   2    -0.478349618545E+03    0.86367E-01   -0.48220E-01  5880   0.685E+00    0.282E+00
DAV:   3    -0.478349973316E+03   -0.35477E-03   -0.17793E-01  5250   0.202E+00    0.104E+00
DAV:   4    -0.478348256383E+03    0.17169E-02   -0.49456E-02  5400   0.244E+00    0.553E-01
DAV:   5    -0.478348391226E+03   -0.13484E-03   -0.96274E-03  5595   0.510E-01    0.256E-01
DAV:   6    -0.478347910197E+03    0.48103E-03   -0.25300E-03  5415   0.552E-01    0.143E-01
DAV:   7    -0.478348058459E+03   -0.14826E-03   -0.10610E-03  4860   0.105E-01    0.665E-02
DAV:   8    -0.478348023598E+03    0.34861E-04   -0.66551E-05  4350   0.598E-02    0.392E-02
DAV:   9    -0.478348031178E+03   -0.75804E-05   -0.87219E-05  4305   0.610E-02    0.849E-03
DAV:  10    -0.478348030617E+03    0.56123E-06   -0.53246E-06  2340   0.164E-02
   1 F= -.47834803E+03 E0= -.47834803E+03  d E =-.742453E-17

CsBr, as DFT relaxed it:
Pm-3m; a 4.263, b 4.263, c 4.263, α 90.0, β 90.0, γ 90.0
Cs 1a 0.000 0.000 0.000
Br 1b 0.500 0.500 0.500
Cs has 8 Br at 3.69 Å.

The relaxation of CsBr on the coarser k-mesh, printed by the script:
step  energy/eV  volume/Å³  force/(eV/Å)  pressure/GPa  cycles
   1  -43.42768     80.935             0        -0.665       9
   2  -43.43292     79.327             0        -0.361      11
   3  -43.43491     77.457             0         0.044      10

VASP's OSZICAR for CsBr, on the final 6×6×6 k-mesh:
       N       E                     dE             d eps       ncg     rms          rms(c)
DAV:   1    -0.434387894546E+02   -0.43439E+02   -0.44910E-01  1280   0.246E+00    0.141E+00
DAV:   2    -0.434363546541E+02    0.24348E-02   -0.10821E-02  1600   0.422E-01    0.872E-01
DAV:   3    -0.434358465063E+02    0.50815E-03   -0.52330E-03  1792   0.171E-01    0.295E-01
DAV:   4    -0.434358966982E+02   -0.50192E-04   -0.34048E-04  1296   0.653E-02    0.766E-02
DAV:   5    -0.434359060493E+02   -0.93510E-05   -0.97541E-06  1744   0.148E-02    0.162E-02
DAV:   6    -0.434359080311E+02   -0.19818E-05   -0.34230E-06  1392   0.513E-03    0.589E-03
DAV:   7    -0.434359087161E+02   -0.68499E-06   -0.36392E-07  1504   0.235E-03    0.148E-03
DAV:   8    -0.434359084101E+02    0.30595E-06   -0.13359E-08   720   0.464E-04
   1 F= -.43435908E+02 E0= -.43435908E+02  d E =-.601628E-21

Ag2F, as DFT relaxed it:
P-3m1; a 2.967, b 2.967, c 5.712, α 90.0, β 90.0, γ 120.0
Ag 2d 0.333 0.667 0.693
F 1a 0.000 0.000 0.000
Ag has 3 F at 2.45 Å.

The relaxation of Ag2F on the coarser k-mesh, printed by the script:
step  energy/eV  volume/Å³  force/(eV/Å)  pressure/GPa  cycles
   1  -42.91649     44.502        0.1475        -1.942       9
   2  -42.92435     43.544        0.0153         0.033      12

VASP's OSZICAR for Ag2F, on the final 13×13×6 k-mesh:
       N       E                     dE             d eps       ncg     rms          rms(c)
DAV:   1    -0.429441119439E+02   -0.42944E+02   -0.72318E-01 11888   0.118E+01    0.120E+00
DAV:   2    -0.429170186494E+02    0.27093E-01   -0.80432E-02 13472   0.490E+00    0.544E-01
DAV:   3    -0.429167253024E+02    0.29335E-03   -0.39252E-03 11888   0.570E-01    0.278E-01
DAV:   4    -0.429161225534E+02    0.60275E-03   -0.79197E-04 12328   0.432E-01    0.271E-02
DAV:   5    -0.429161193556E+02    0.31978E-05   -0.61716E-05 14240   0.111E-01    0.163E-02
DAV:   6    -0.429161271620E+02   -0.78065E-05   -0.53999E-06  9456   0.204E-02    0.773E-03
DAV:   7    -0.429161287357E+02   -0.15737E-05   -0.13995E-06  7736   0.248E-02    0.177E-03
DAV:   8    -0.429161295154E+02   -0.77968E-06   -0.25644E-07  5364   0.110E-02
   1 F= -.42916130E+02 E0= -.42915527E+02  d E =-.120529E-02

Cs2AgF4, as DFT relaxed it:
I4/mmm; a 4.472, b 4.472, c 14.286, α 90.0, β 90.0, γ 90.0
Cs 4e 0.500 0.500 0.856
Ag 2a 0.000 0.000 0.000
F 4e 0.500 0.500 0.649
F 4c 0.000 0.500 0.000
Cs has 9 F at 2.95–3.16 Å; Ag has 6 F at 2.13–2.24 Å.

The relaxation of Cs2AgF4 on the coarser k-mesh, printed by the script:
step  energy/eV  volume/Å³  force/(eV/Å)  pressure/GPa  cycles
   1  -98.95854    140.105        0.1226         0.114      19
   2  -98.95875    142.926        0.1129        -0.758      17
   3  -98.97381    140.954        0.0217         0.444      14
   4   -98.9514    141.734        0.3985         0.993      15
   5  -98.98087    142.171        0.0203         0.145      14
   6  -98.98155    142.879        0.0125         0.046      18
   7  -98.98153     142.98        0.0065        -0.335      21
   8  -98.98133    142.837        0.0233        -0.075      14
   9  -98.98158    142.872        0.0005        -0.037      16

VASP's OSZICAR for Cs2AgF4, on the final 8×8×5 k-mesh:
       N       E                     dE             d eps       ncg     rms          rms(c)
DAV:   1     0.110115158211E+04    0.11012E+04   -0.31387E+04 17640   0.163E+03
DAV:   2     0.710639294408E+02   -0.10301E+04   -0.98004E+03 24104   0.754E+02
DAV:   3    -0.119329341196E+03   -0.19039E+03   -0.17996E+03 28768   0.308E+02
DAV:   4    -0.130708721658E+03   -0.11379E+02   -0.10946E+02 28008   0.972E+01
DAV:   5    -0.131158862889E+03   -0.45014E+00   -0.44385E+00 28688   0.177E+01
DAV:   6    -0.131182076435E+03   -0.23214E-01   -0.23102E-01 27602   0.385E+00    0.157E+01
DAV:   7    -0.101173146932E+03    0.30009E+02   -0.15098E+01 25200   0.403E+01    0.993E+00
DAV:   8    -0.989106539806E+02    0.22625E+01   -0.76078E+00 28600   0.352E+01    0.586E+00
DAV:   9    -0.990017438005E+02   -0.91090E-01   -0.97923E-01 23680   0.666E+00    0.496E+00
DAV:  10    -0.989559112944E+02    0.45833E-01   -0.41618E-01 24082   0.764E+00    0.143E+00
DAV:  11    -0.989699120004E+02   -0.14001E-01   -0.11223E-01 29304   0.358E+00    0.949E-01
DAV:  12    -0.989783935451E+02   -0.84815E-02   -0.17817E-02 25290   0.210E+00    0.490E-01
DAV:  13    -0.989798829988E+02   -0.14895E-02   -0.14813E-03 24952   0.376E-01    0.313E-01
DAV:  14    -0.989805392418E+02   -0.65624E-03   -0.14077E-03 22714   0.309E-01    0.158E-01
DAV:  15    -0.989806463295E+02   -0.10709E-03   -0.24387E-04 27120   0.268E-01    0.702E-02
DAV:  16    -0.989806505663E+02   -0.42367E-05   -0.76650E-05 26912   0.829E-02    0.477E-02
DAV:  17    -0.989806598761E+02   -0.93098E-05   -0.38258E-05 22328   0.131E-01    0.339E-02
DAV:  18    -0.989806587838E+02    0.10922E-05   -0.22651E-05 23562   0.106E-01    0.533E-03
DAV:  19    -0.989806592811E+02   -0.49728E-06   -0.24664E-06 14288   0.203E-02
   1 F= -.98980659E+02 E0= -.98979515E+02  d E =-.228955E-02  mag=     0.9893
